# A search for the first reaction for S1: K3CrB2O6

Its self-consistent runs, the preliminary ones and those for corrections included. Energies and band edges depend on the cutoff and k-points, and different programs and functionals share no zero
| Program | Functional | Cutoff (eV) | Cell | Å³/atom | k-points | Energy (eV) | Pressure (GPa) | Largest force (eV/Å) |
| --- | --- | --- | --- | --- | --- | --- | --- | --- |
| VASP | r2scan+rvv10 (spin) | 500 | K6B6O12 | 14.205 | 6 | −221.92091 |  | 0.1234 |
| VASP | r2scan+rvv10 | 600 | K6B6O12 | 13.740 | 6 | −221.97151 | 0.033 | 0.0063 |
| VASP | r2scan+rvv10 | 600 | K6B6O12 | 13.740 | 14 | −221.97269 | 0.030 | 0.0065 |
| VASP | r2scan+rvv10 (spin) | 500 | K2Cr2O4 | 12.026 | 14 | −90.05021 |  | 0.0015 |
| VASP | r2scan+rvv10 (spin) | 600 | K2Cr2O4 | 11.861 | 10 | −90.08221 | −0.075 | 0.0049 |
| VASP | r2scan+rvv10 | 500 | K2Cr2O4 | 11.861 | 14 | −85.34917 |  | 0.1841 |
| VASP | r2scan+rvv10 (spin) | 500 | K2Cr2O4 | 11.861 | 14 | −90.05726 |  | 0.0080 |
| VASP | r2scan+rvv10 (spin) | 500 | K2Cr2O4 | 11.861 | 14 | −90.05810 |  | 0.0057 |
| VASP | r2scan+rvv10 (spin) | 500 | K4Cr4O8 | 11.861 | 16 | −180.15226 |  | 0.1152 |
| VASP | r2scan+rvv10 (spin) | 500 | K4Cr4O8 | 11.861 | 16 | −180.15258 |  | 0.1160 |
| VASP | r2scan+rvv10 (spin) | 600 | K4Cr4O8 | 11.800 | 8 | −180.22134 | −0.050 | 0.0036 |
| VASP | r2scan+rvv10 (spin) | 500 | K1Ag12 | 19.647 | 8 | −232.31823 |  | 0.0571 |
| VASP | r2scan+rvv10 | 600 | K1Ag12 | 19.130 | 9 | −232.49818 | 0.041 | 0.0031 |
| VASP | r2scan+rvv10 (spin) | 500 | K1Ag12 | 19.130 | 17 | −232.47000 |  | 0.0419 |
| VASP | r2scan+rvv10 | 500 | K1Ag12 | 19.130 | 17 | −232.47001 |  | 0.0420 |
| VASP | r2scan+rvv10 | 600 | K1Ag12 | 19.130 | 29 | −232.59022 | −0.018 | 0.0776 |
| VASP | r2scan+rvv10 (spin) | 500 | Cr4O6 | 9.773 | 13 | −125.14555 |  | 0.0436 |
| VASP | r2scan+rvv10 (spin) | 600 | Cr4O6 | 9.686 | 10 | −125.20748 | 0.102 | 0.0005 |
| VASP | r2scan+rvv10 | 500 | Cr4O6 | 9.686 | 13 | −117.00098 |  | 1.2994 |
| VASP | r2scan+rvv10 (spin) | 500 | Cr4O6 | 9.686 | 13 | −125.14691 |  | 0.0029 |
| VASP | r2scan+rvv10 (spin) | 500 | Cr4O6 | 9.686 | 13 | −125.13954 |  | 0.4577 |
| VASP | r2scan+rvv10 (spin) | 500 | Cr4O6 | 9.686 | 13 | −125.25606 |  | 0.2017 |
| VASP | r2scan+rvv10 (spin) | 500 | Cr4O6 | 9.686 | 13 | −125.39213 |  | 0.3998 |
| VASP | r2scan+rvv10 (spin) | 500 | Cr8O12 | 9.686 | 16 | −250.62409 |  | 0.5019 |
| VASP | r2scan+rvv10 (spin) | 600 | Cr4O6 | 9.569 | 10 | −125.51719 | 0.011 | 0.0075 |
| VASP | r2scan+rvv10 (spin) | 600 | Cr8O12 | 9.587 | 8 | −250.88161 | 0.010 | 0.0080 |
| VASP | r2scan+rvv10 (spin) | 500 | K8Cr4O16 | 16.925 | 6 | −284.39742 |  | 0.3040 |
| VASP | r2scan+rvv10 | 600 | K8Cr4O16 | 15.991 | 5 | −284.65547 | 0.025 | 0.0145 |
| VASP | r2scan+rvv10 | 600 | K8Cr4O16 | 15.991 | 16 | −284.65645 | −0.030 | 0.0150 |
| VASP | r2scan+rvv10 (spin) | 500 | K2Cr3O6 | 12.656 | 15 | −125.46470 |  | 0.0521 |
| VASP | r2scan+rvv10 (spin) | 600 | K2Cr3O6 | 12.485 | 22 | −125.55450 | −0.019 | 0.0082 |
| VASP | r2scan+rvv10 | 500 | K2Cr3O6 | 12.485 | 33 | −119.89123 |  | 0.5285 |
| VASP | r2scan+rvv10 (spin) | 500 | K2Cr3O6 | 12.485 | 33 | −125.49673 |  | 0.0336 |
| VASP | r2scan+rvv10 (spin) | 500 | K2Cr3O6 | 12.485 | 33 | −125.29503 |  | 0.5190 |
| VASP | r2scan+rvv10 (spin) | 500 | K2Cr3O6 | 12.485 | 33 | −125.29179 |  | 0.5115 |
| VASP | r2scan+rvv10 (spin) | 500 | K4Cr6O12 | 12.485 | 20 | −250.83532 |  | 0.3488 |
| VASP | r2scan+rvv10 (spin) | 500 | K2Cr3O6 | 12.485 | 39 | −125.49816 |  | 0.0267 |
| VASP | r2scan+rvv10 (spin) | 500 | K4Cr6O12 | 12.485 | 18 | −250.99156 |  | 0.0311 |
| VASP | r2scan+rvv10 (spin) | 500 | K4Cr6O12 | 12.485 | 20 | −250.67381 |  | 0.2604 |
| VASP | r2scan+rvv10 (spin) | 500 | K4Cr6O12 | 12.485 | 34 | −250.86692 |  | 0.3448 |
| VASP | r2scan+rvv10 (spin) | 500 | K2Cr3O6 | 12.485 | 44 | −125.49396 |  | 0.0346 |
| VASP | r2scan+rvv10 (spin) | 600 | K2Cr3O6 | 12.369 | 22 | −125.41682 | 0.008 | 0.0033 |
| VASP | r2scan+rvv10 (spin) | 600 | K2Cr3O6 | 12.485 | 107 | −125.55072 | −0.027 | 0.0106 |
| VASP | r2scan+rvv10 (spin) | 600 | K2Cr3O6 | 12.369 | 114 | −125.41664 | 0.024 | 0.0073 |
| VASP | r2scan+rvv10 (spin) | 500 | K1Cr1O2 | 12.046 | 14 | −45.01733 |  | 0.0056 |
| VASP | r2scan+rvv10 (spin) | 600 | K1Cr1O2 | 11.882 | 10 | −45.03441 | −0.053 | 0.0054 |
| VASP | r2scan+rvv10 | 500 | K1Cr1O2 | 11.882 | 14 | −42.66443 |  | 0.1245 |
| VASP | r2scan+rvv10 (spin) | 500 | K1Cr1O2 | 11.882 | 14 | −45.02167 |  | 0.0092 |
| VASP | r2scan+rvv10 (spin) | 500 | K2Cr2O4 | 11.882 | 18 | −90.06173 |  | 0.1213 |
| VASP | r2scan+rvv10 (spin) | 500 | K2Cr2O4 | 11.882 | 10 | −90.04261 |  | 0.0056 |
| VASP | r2scan+rvv10 (spin) | 500 | K1Cr1O2 | 11.882 | 20 | −45.02059 |  | 0.0086 |
| VASP | r2scan+rvv10 (spin) | 500 | K2Cr2O4 | 11.882 | 21 | −90.06045 |  | 0.1160 |
| VASP | r2scan+rvv10 (spin) | 500 | K4Cr4O8 | 11.882 | 21 | −180.12334 |  | 0.1160 |
| VASP | r2scan+rvv10 (spin) | 500 | K1Cr1O2 | 11.882 | 35 | −45.02120 |  | 0.0101 |
| VASP | r2scan+rvv10 (spin) | 600 | K2Cr2O4 | 11.827 | 13 | −90.09607 | −0.157 | 0.0031 |
